# A shear to the peak of the stress for S1: Nb5Ag3Cl28

Its self-consistent runs, the preliminary ones and those for corrections included. Energies and band edges depend on the cutoff and k-points, and different programs and functionals share no zero. A gap that is reported also takes in k-points off these meshes
| Program | Functional | Cutoff (eV) | Cell | Å³/atom | k-points | Energy (eV) | Band edges on its mesh (eV) | Pressure (GPa) | Largest force (eV/Å) |
| --- | --- | --- | --- | --- | --- | --- | --- | --- | --- |
| Our DFT code | r2scan+rvv10 | 500 | Ag3Nb5Cl28 | 25.455 | 7 | −75986.78264 | 3.2548 4.8846 | 0.000 | 0.0016 |
| Our DFT code | r2scan+rvv10 | 500 | Ag3Nb5Cl28 | 25.455 | 26 | −75986.78270 | 3.2458 4.8730 | 0.001 | 0.0017 |
| Our DFT code | r2scan+rvv10 | 500 | Ag3Nb5Cl28 | 25.455 | 10 | −75986.78041 | 3.2648 4.8736 | 0.012 | 0.0015 |
| Our DFT code | r2scan+rvv10 | 500 | Ag3Nb5Cl28 | 25.709 | 10 | −75986.77443 | 3.1511 4.7707 | −0.122 | 0.0003 |
| Our DFT code | r2scan+rvv10 | 500 | Ag3Nb5Cl28 | 25.709 | 10 | −75986.77447 | 3.1582 4.7689 | −0.127 | 0.0015 |
| Our DFT code | r2scan+rvv10 | 500 | Ag3Nb5Cl28 | 25.709 | 10 | −75986.77376 | 3.1646 4.7610 | −0.136 | 0.0020 |
| Our DFT code | r2scan+rvv10 | 500 | Ag3Nb5Cl28 | 25.455 | 10 | −75986.77980 | 3.2622 4.8715 | 0.010 | 0.0007 |
| Our DFT code | r2scan+rvv10 | 500 | Ag3Nb5Cl28 | 25.455 | 10 | −75986.77808 | 3.2681 4.8723 | 0.011 | 0.0011 |
| Our DFT code | r2scan+rvv10 | 500 | Ag3Nb5Cl28 | 25.475 | 10 | −75986.78060 | 3.2558 4.8642 | −0.001 | 0.0006 |
| Our DFT code | r2scan+rvv10 | 500 | Ag3Nb5Cl28 | 25.535 | 10 | −75986.75226 | 3.2553 4.8424 | 0.021 | 0.0011 |
| Our DFT code | r2scan+rvv10 | 500 | Ag3Nb5Cl28 | 25.567 | 10 | −75986.75251 | 3.2466 4.8276 | −0.000 | 0.0012 |
| Our DFT code | r2scan+rvv10 | 500 | Ag3Nb5Cl28 | 25.690 | 10 | −75986.68554 | 3.2192 4.7889 | 0.040 | 0.0008 |
| Our DFT code | r2scan+rvv10 | 500 | Ag3Nb5Cl28 | 25.754 | 10 | −75986.68738 | 3.1967 4.7621 | 0.000 | 0.0010 |
| Our DFT code | r2scan+rvv10 | 500 | Ag3Nb5Cl28 | 25.754 | 10 | −75986.68740 | 3.1975 4.7616 | −0.000 | 0.0010 |
| Our DFT code | r2scan+rvv10 | 500 | Ag3Nb5Cl28 | 25.942 | 10 | −75986.63473 | 3.1196 4.6968 | −0.031 | 0.0010 |
| Our DFT code | r2scan+rvv10 | 500 | Ag3Nb5Cl28 | 25.888 | 10 | −75986.63712 | 3.1342 4.7188 | −0.008 | 0.0013 |
| Our DFT code | r2scan+rvv10 | 500 | Ag3Nb5Cl28 | 25.870 | 10 | −75986.63715 | 3.1407 4.7264 | 0.001 | 0.0006 |
| Our DFT code | r2scan+rvv10 | 500 | Ag3Nb5Cl28 | 25.660 | 10 | −75986.72132 | 3.2272 4.7934 | −0.003 | 0.0011 |
| Our DFT code | r2scan+rvv10 | 500 | Ag3Nb5Cl28 | 25.656 | 10 | −75986.72137 | 3.2277 4.7949 | −0.001 | 0.0020 |
| Our DFT code | r2scan+rvv10 | 500 | Ag3Nb5Cl28 | 25.848 | 10 | −75986.65727 | 3.1599 4.7303 | −0.006 | 0.0014 |
| Our DFT code | r2scan+rvv10 | 500 | Ag3Nb5Cl28 | 25.838 | 10 | −75986.65766 | 3.1618 4.7350 | −0.001 | 0.0011 |
| Our DFT code | r2scan+rvv10 | 500 | Ag3Nb5Cl28 | 25.612 | 10 | −75986.73774 | 3.2387 4.8110 | −0.001 | 0.0014 |
